# The study of a defect in HSE06 for S43: K2CrPdO5

Its self-consistent runs, the preliminary ones and those for corrections included. Energies and band edges depend on the cutoff and k-points, and different programs and functionals share no zero. A gap that is reported also takes in k-points off these meshes
| Program | Functional | Cutoff (eV) | Cell | Å³/atom | k-points | Energy (eV) | Band edges on its mesh (eV) | Pressure (GPa) | Largest force (eV/Å) |
| --- | --- | --- | --- | --- | --- | --- | --- | --- | --- |
| Our DFT code | r2scan+rvv10 | 500 | K8Pd4Cr4O20 | 15.037 | 10 | −65172.99676 | 6.8043 7.8404 | −0.041 | 0.0748 |
| Our DFT code | r2scan+rvv10 | 500 | K8Pd4Cr4O20 | 15.039 | 10 | −65172.99744 | 6.8061 7.8437 | 0.006 | 0.0084 |
| Our DFT code | r2scan+rvv10 | 500 | K8Pd4Cr4O20 | 15.039 | 30 | −65172.99743 | 6.8170 7.8425 | 0.006 | 0.0084 |
| Our DFT code | r2scan (the frozen core as stored) | 500 | K8Pd4Cr4O20 | 15.039 | 10 | −65194.67895 | 6.8259 7.8603 | 1.073 | 0.0471 |
| Our DFT code | r2scan (the frozen core as stored) | 500 | K8Pd4Cr4O20 | 15.039 | 30 | −65194.67894 | 6.8369 7.8588 | 1.073 | 0.0471 |
| Our DFT code | r2scan (the frozen core as stored) | 500 | K8Pd4Cr4O20 | 15.039 | 30 | −65194.67894 | 6.8369 7.8588 |  |  |
| Our DFT code | hse06 (the frozen core as stored) | 500 | K8Pd4Cr4O20 | 15.039 | 6 | −65062.64565 | 6.1453 8.1506 |  |  |
| Our DFT code | r2scan (the frozen core as stored) | 500 | K8Pd4Cr4O20 | 15.039 | 18 | −65194.67900 | 6.8328 7.8613 | 1.073 | 0.0471 |
| VASP | r2scan | 420 | K8Pd4Cr4O20 | 15.039 | 18 | −381.22768 |  | 0.083 | 0.1006 |
| VASP | r2scan+rvv10 | 420 | K8Pd4Cr4O20 | 15.039 | 18 | −372.66346 |  | −0.956 | 0.1353 |
| Our DFT code | r2scan | 500 | K8Pd4Cr4O20 | 15.039 | 10 | −65194.66507 | 6.8293 7.8644 | 1.103 | 0.0436 |
| Our DFT code | r2scan | 500 | K8Pd4Cr4O20 | 15.039 | 30 | −65194.66506 | 6.8403 7.8629 | 1.103 | 0.0435 |
| Our DFT code | r2scan | 500 | K8Pd4Cr4O20 | 15.039 | 10 | −65194.66507 | 6.8293 7.8644 |  |  |
| Our DFT code | r2scan | 500 | K8Pd4Cr4O20 | 15.039 | 18 | −65194.66507 | 6.8403 7.8644 |  |  |

Its other runs
| Program | Run | Functional | Cutoff or basis | Atoms | k-mesh | Charge | Energy (eV) | Levels round the gap (eV) |
| --- | --- | --- | --- | --- | --- | --- | --- | --- |
| VASP | supercell | pbesol | 300 eV | 72 | one point |  | −463.32291 | 1.558 1.577 2.429 2.440 |
| VASP | supercell | pbesol | 300 eV | 72 | one point | +1 | −468.87296 | 1.779 1.824 2.461 2.505 |
| VASP | supercell | pbesol | 300 eV | 72 | one point | +1 | −469.41665 | 1.752 1.784 2.481 2.527 |
| VASP | supercell | pbesol | 300 eV | 72 | one point | +1 | −468.94876 | 1.761 1.797 2.492 2.538 |
| VASP | supercell | pbesol | 300 eV | 72 | one point | -1 | −464.20847 | 1.815 2.672 2.699 2.722 |
| VASP | supercell | pbesol | 300 eV | 72 | one point | -1 | −464.19423 | 1.818 2.678 2.697 2.723 |
| VASP | supercell | pbesol | 300 eV | 72 | one point | -1 | −464.21205 | 1.815 2.668 2.699 2.718 |
| VASP | supercell | pbesol | 300 eV | 72 | one point | -1 | −464.20120 | 1.818 2.675 2.697 2.724 |
| VASP | supercell | pbesol | 300 eV | 72 | one point | -1 | −464.20327 | 1.819 2.668 2.691 2.729 |
| VASP | supercell | pbesol | 300 eV | 72 | one point |  | −466.89553 | 1.774 2.537 2.585 2.600; 1.751 1.785 2.639 2.655 |
| VASP | supercell | pbesol | 300 eV | 72 | one point |  | −466.89731 | 1.778 2.542 2.588 2.605; 1.756 1.790 2.640 2.655 |
| VASP | supercell | r2scan+rvv10 | 420 eV | 72 | one point |  | −745.31442 | 1.163 1.183 2.221 2.228 |
| VASP | supercell | r2scan+rvv10 | 420 eV | 72 | one point | +1 | −770.75849 | 1.389 1.415 2.299 2.325 |
| VASP | supercell | r2scan+rvv10 | 420 eV | 72 | one point | -1 | −765.92983 | 1.420 2.464 2.493 2.511 |
| VASP | supercell | r2scan+rvv10 | 420 eV | 72 | one point |  | −768.47948 | 1.420 2.272 2.324 2.363; 1.386 1.426 2.406 2.430 |
| VASP | supercell distorted for a carrier | pbesol | 300 eV | 72 | one point | +1 | −469.24139 | 1.817 1.850 2.117 2.393 |
| VASP | supercell distorted for a carrier | pbesol | 300 eV | 72 | one point | +1 | −469.22605 | 1.826 1.857 2.137 2.387 |
| VASP | supercell distorted for a carrier | pbesol | 300 eV | 72 | one point | +1 | −469.24147 | 1.817 1.849 2.116 2.401 |
| VASP | supercell distorted for a carrier | pbesol | 300 eV | 72 | one point | +1 | −469.26351 | 1.819 1.851 2.140 2.411 |
| VASP | supercell distorted for a carrier | r2scan+rvv10 | 420 eV | 72 | one point | +1 | −770.54286 | 1.470 1.492 1.872 2.115 |
| VASP | supercell | pbesol | 300 eV | 72 | one point | +1 | −469.41811 | 1.757 1.789 2.463 2.528 |
| VASP | supercell | hse06 | 420 eV | 72 | one point | +1 | −560.07122 | 0.759 0.761 2.665 2.677 |
| VASP | supercell | hse06 | 420 eV | 72 | one point |  | −554.39296 | 0.512 0.513 2.526 2.552 |
| VASP | supercell | hse06 | 420 eV | 72 | one point |  | −557.89002 | 0.769 1.691 2.596 2.616; 0.757 0.788 2.600 2.621 |
| VASP | supercell | hse06 | 420 eV | 72 | one point |  | −558.05501 | 0.718 1.382 2.646 2.663; 0.710 0.730 2.650 2.666 |
